# The study of self-trapping for S1: Mg5Sb4S2O9

Its other runs
| Program | Run | Functional | Cutoff or basis | Atoms | k-mesh | Energy (eV) | Levels round the gap (eV) |
| --- | --- | --- | --- | --- | --- | --- | --- |
| VASP | supercell | pbesol | 300 eV | 80 | one point | −476.08140 | 3.419 3.556 6.102 6.194 |
| VASP | supercell | r2scan+rvv10 | 420 eV | 80 | one point | −920.63424 | 3.083 3.241 6.149 6.239 |
| VASP | neutral supercell distorted for a carrier | pbesol | 300 eV | 80 | one point | −475.31844 | 3.713 4.279 6.027 6.118 |
| VASP | neutral supercell distorted for a carrier | pbesol | 300 eV | 80 | one point | −475.73293 | 3.490 4.001 6.059 6.183 |
| VASP | neutral supercell distorted for a carrier | pbesol | 300 eV | 80 | one point | −475.94111 | 3.485 3.684 6.138 6.229 |
| VASP | neutral supercell distorted for a carrier | pbesol | 300 eV | 80 | one point | −475.64743 | 3.502 4.087 6.071 6.165 |
| VASP | neutral supercell distorted for a carrier | pbesol | 300 eV | 80 | one point | −475.44834 | 3.498 3.775 6.099 6.167 |
| VASP | neutral supercell distorted for a carrier | pbesol | 300 eV | 80 | one point | −475.69596 | 3.495 3.690 6.121 6.209 |
| VASP | neutral supercell distorted for a carrier | pbesol | 300 eV | 80 | one point | −475.23887 | 3.723 4.359 6.019 6.098 |
| VASP | neutral supercell distorted for a carrier | r2scan+rvv10 | 420 eV | 80 | one point | −920.21646 | 3.162 3.733 6.109 6.213 |
| VASP | neutral supercell distorted for a carrier | r2scan+rvv10 | 420 eV | 80 | one point | −919.94254 | 3.373 3.800 6.069 6.146 |
| VASP | supercell | pbesol | 300 eV | 80 | one point | −476.08054 | 3.422 3.555 6.102 6.191 |
| VASP | supercell | pbesol | 300 eV | 80 | one point | −476.07875 | 3.419 3.553 6.102 6.193 |
| VASP | neutral supercell distorted for a carrier | pbesol | 300 eV | 80 | one point | −475.85770 | 3.568 3.814 6.079 6.183 |
| VASP | neutral supercell distorted for a carrier | pbesol | 300 eV | 80 | one point | −475.90228 | 3.546 3.724 6.126 6.175 |
| VASP | neutral supercell distorted for a carrier | pbesol | 300 eV | 80 | one point | −475.88618 | 3.531 3.791 6.061 6.169 |
